# Optical properties: ZnSb12O19, polymorph S153

The nominal charges in ZnSb12O19 are Zn +2, Sb +3 and O -2.

Optical properties of ZnSb12O19 in polymorph S153
Structure: S153 (P1), 64 atoms
Method: independent electrons in r²SCAN+rVV10, shifted by 0.67 eV to HSE06's gap
Left out: excitons, local fields (not in the ±; a field response has them), transitions that need a phonon, spin–orbit coupling in the spectrum, bands over 24 eV up
Not converged: absorption just above the edge, and so its onset and a film's efficiency

VASP, diagonal of the static dielectric tensor before the shift (principal values and birefringence use the whole tensor)
     E(ev)        X           Y           Z
    0.000000    4.639380    4.551831    4.705753

VASP, HSE06's levels at the band edges (eV)
 k-point     1 :       0.0000    0.0000    0.0000
  band No.  band energies     occupation
    305       2.4322      2.00000
    306       2.5382      2.00000
    307       6.2235      0.00000
    308       6.3461      0.00000
 k-point     2 :       0.5000    0.0000    0.0000
  band No.  band energies     occupation
    305       2.2786      2.00000
    306       2.4096      2.00000
    307       5.9714      0.00000
    308       6.3242      0.00000

Direct transitions in r²SCAN+rVV10, with oscillator strengths f along x, y, z
lowest: 2.868 eV at (0.5, 0, 0), (O p 62%, Sb p 17% and Sb s 15%) → (Sb p 46%, O p 23% and Sb s 10%), f = 0.0201, 0.0115, 0.0192
lowest with f ≥ 0.05: 3.036 eV at (0.5, 0, 0), (O p 64%, Sb s 15% and Sb p 15%) → (Sb p 46%, O p 23% and Sb s 10%), f = 0.0585, 0.0254, 0.0078

First and highest prominent peaks of the mean ε₂ below 14 eV
6.22 eV: 5.67, O p → Sb p 38% and O p → O p 18%

Colour of daylight after 10 µm (CIELAB)
after the shift: L* 100, a* 0, b* 0
with no shift: L* 100, a* -5, b* 9

Values (± is the change between k-meshes, and at least the last digit; the spectrum's two meshes share their count along a₃)
Gap in r²SCAN+rVV10 (eV): 2.76
Gap in HSE06 (eV): 3.43 ± 0.03
Least direct gap after the shift (eV): 3.54 ± 0.03
Gap in HSE06 with r²SCAN's spin–orbit change (eV): 3.42 ± 0.03
Mean electronic permittivity after the shift: 4.30 ± 0.01
Most that the missing bands could add to it, by the sum rule: 0.70
Mean permittivity with no shift: 4.63
Mean index at 589 nm: 2.158 ± 0.004
Birefringence at 589 nm without local fields: 0.053 ± 0.004
Abbe number: 17 ± 1
Energy at which absorption first reaches 1 per µm (eV): 3.73 ± 0.03
Absorption 0.5 eV above the least direct gap (1/µm): 4.5 ± 0.5
Exciton's radius in the hydrogen model (Å): 2.6 (under the model's least radius, 8; binding: no value)
Ideal solar efficiency of a 500 nm film (%): 0.6 ± 0.1
Solar limit of a perfect absorber with the same gap (%): 1.6 ± 0.1

Wall time and hardware
Rough PBE steps, only to start the orbitals (for the spectrum), in VASP at 600 eV, 64 atoms of S153 (P1), 4 k-points, 364 bands: 930 s on 16 CPU cores (AMD EPYC)
r²SCAN+rVV10, self-consistent (for the spectrum), in VASP at 600 eV, 64 atoms of S153 (P1), 4 k-points, 364 bands: 1050 s on 16 CPU cores (AMD EPYC)
r²SCAN+rVV10, dielectric function at the held density (for the spectrum), in VASP at 600 eV, 64 atoms of S153 (P1), 4 k-points, 624 bands: 1366 s on 16 CPU cores (AMD EPYC)
r²SCAN+rVV10, dielectric function at the held density (for the spectrum), in VASP at 600 eV, 64 atoms of S153 (P1), 7 k-points, 624 bands: 2427 s on 16 CPU cores (AMD EPYC)
r²SCAN+rVV10, dipoles at single k-points at the held density (for the spectrum), in VASP at 600 eV, 64 atoms of S153 (P1), 2 k-points, 384 bands: 1674 s on 16 CPU cores (AMD EPYC)
Rough PBE steps, only to start the orbitals (for HSE06's gap), in VASP at 500 eV, 64 atoms of S153 (P1), 4 k-points, 364 bands: 528 s on 16 CPU cores (AMD EPYC)
r²SCAN, self-consistent (for HSE06's gap), in VASP at 500 eV, 64 atoms of S153 (P1), 4 k-points, 364 bands: 458 s on 16 CPU cores (AMD EPYC)
r²SCAN, continued with the band edges' points (for HSE06's gap), in VASP at 500 eV, 64 atoms of S153 (P1), 4 k-points, 364 bands: 420 s on 16 CPU cores (AMD EPYC)
HSE06, self-consistent from converged r²SCAN orbitals (for HSE06's gap), in VASP at 500 eV, 64 atoms of S153 (P1), 4 k-points, 344 bands: 4995 s on 16 CPU cores (AMD EPYC)
Rough PBE steps, only to start the orbitals (for the error bar of HSE06's gap), in VASP at 500 eV, 64 atoms of S153 (P1), 2 k-points, 364 bands: 379 s on 16 CPU cores (AMD EPYC)
r²SCAN, self-consistent (for the error bar of HSE06's gap), in VASP at 500 eV, 64 atoms of S153 (P1), 2 k-points, 364 bands: 322 s on 16 CPU cores (AMD EPYC)
r²SCAN, continued with the band edges' points (for the error bar of HSE06's gap), in VASP at 500 eV, 64 atoms of S153 (P1), 2 k-points, 364 bands: 306 s on 16 CPU cores (AMD EPYC)
HSE06, self-consistent from converged r²SCAN orbitals (for the error bar of HSE06's gap), in VASP at 500 eV, 64 atoms of S153 (P1), 2 k-points, 344 bands: 1566 s on 16 CPU cores (AMD EPYC)
Rough PBE steps, only to start the orbitals (for the spin–orbit change), in VASP at 500 eV, 64 atoms of S153 (P1), 4 k-points, 364 bands: 504 s on 16 CPU cores (AMD EPYC)
r²SCAN, self-consistent (for the spin–orbit change), in VASP at 500 eV, 64 atoms of S153 (P1), 4 k-points, 364 bands: 397 s on 16 CPU cores (AMD EPYC)
r²SCAN, continued with the band edges' points (for the spin–orbit change), in VASP at 500 eV, 64 atoms of S153 (P1), 4 k-points, 364 bands: 315 s on 16 CPU cores (AMD EPYC)
Rough PBE steps, only to start the orbitals of spinors (for the spin–orbit change), in VASP at 500 eV, 64 atoms of S153 (P1), 4 k-points, 728 bands: 3841 s on 16 CPU cores (AMD EPYC)
r²SCAN with spin–orbit coupling, self-consistent (for the spin–orbit change), in VASP at 500 eV, 64 atoms of S153 (P1), 4 k-points, 728 bands: 2283 s on 16 CPU cores (AMD EPYC)
r²SCAN with spin–orbit coupling, continued with the band edges' points (for the spin–orbit change), in VASP at 500 eV, 64 atoms of S153 (P1), 4 k-points, 728 bands: 1423 s on 16 CPU cores (AMD EPYC)
